# A search under pressure: Sm4Au3Br11

DFT here is VASP in r²SCAN+rVV10.

Sm2Br5 at 5 GPa, as DFT relaxed it:
P21/m; a 7.557, b 4.409, c 22.289, α 90.0, β 90.1, γ 90.0
Sm 2e 0.749 0.750 0.948
Sm 2e 0.265 0.750 0.837
Sm 2e 0.773 0.250 0.733
Sm 2e 0.249 0.250 0.454
Br 2e 0.452 0.750 0.131
Br 2e 0.944 0.750 0.670
Br 2e 0.354 0.750 0.969
Br 2e 0.877 0.750 0.825
Br 2e 0.505 0.750 0.737
Br 2e 0.971 0.750 0.067
Br 2e 0.017 0.250 0.560
Br 2e 0.583 0.250 0.622
Br 2e 0.354 0.750 0.537
Br 2e 0.828 0.750 0.240
Sm has 7 to 9 Br at 2.86–3.21 Å.

VASP's OSZICAR for Sm2Br5 at 5 GPa, and the stress from its OUTCAR, to which the script adds a correction for the finite basis (the Pulay stress):
       N       E                     dE             d eps       ncg     rms          rms(c)
DAV:   1    -0.610678808199E+03   -0.61068E+03   -0.10913E-03 40845   0.498E-02    0.536E-01
DAV:   2    -0.610682163221E+03   -0.33550E-02   -0.24352E-02 39585   0.240E-01    0.233E+00
DAV:   3    -0.610676998971E+03    0.51642E-02   -0.14446E-02 34410   0.243E-01    0.408E-01
DAV:   4    -0.610678468425E+03   -0.14695E-02   -0.79669E-04 33765   0.106E-01    0.993E-02
DAV:   5    -0.610678608478E+03   -0.14005E-03   -0.71652E-05 32520   0.395E-02    0.467E-02
DAV:   6    -0.610678618625E+03   -0.10148E-04   -0.82113E-06 20220   0.127E-02    0.601E-02
DAV:   7    -0.610678620794E+03   -0.21692E-05   -0.51816E-06 18450   0.142E-02
   1 F= -.61067862E+03 E0= -.61058204E+03  d E =-.193163E+00  mag=    44.0000
  in kB      47.90717    47.82514    47.75995     0.00000     0.00000    -0.07011
  external pressure =       47.83 kB  Pullay stress =        0.00 kB

SmBr3 at 5 GPa, as DFT relaxed it:
Cmcm; a 3.985, b 11.580, c 8.892, α 90.0, β 90.0, γ 90.0
Sm 4c 0.500 0.247 0.250
Br 8f 0.000 0.362 0.061
Br 4c 0.500 0.431 0.750
Sm has 8 Br at 2.87–3.04 Å.

VASP's OSZICAR for SmBr3 at 5 GPa, and the stress from its OUTCAR, to which the script adds a correction for the finite basis (the Pulay stress):
       N       E                     dE             d eps       ncg     rms          rms(c)
DAV:   1     0.798291972823E+03    0.79829E+03   -0.34527E+04 15912   0.185E+03
DAV:   2     0.173307633989E+02   -0.78096E+03   -0.72717E+03 17718   0.427E+02
DAV:   3    -0.159586585736E+03   -0.17692E+03   -0.16289E+03 22062   0.214E+02
DAV:   4    -0.176183525407E+03   -0.16597E+02   -0.16332E+02 25728   0.777E+01
DAV:   5    -0.176652327382E+03   -0.46880E+00   -0.46641E+00 30648   0.145E+01
DAV:   6    -0.176676649633E+03   -0.24322E-01   -0.24298E-01 28248   0.266E+00    0.534E+01
DAV:   7    -0.163539788698E+03    0.13137E+02   -0.18533E+01 21872   0.383E+01    0.493E+01
DAV:   8    -0.164691436800E+03   -0.11516E+01   -0.10296E+01 27504   0.302E+01    0.401E+01
DAV:   9    -0.165716255019E+03   -0.10248E+01   -0.14292E+00 27952   0.855E+00    0.257E+01
DAV:  10    -0.166229688992E+03   -0.51343E+00   -0.83877E-01 26784   0.796E+00    0.186E+01
DAV:  11    -0.166544180364E+03   -0.31449E+00   -0.20023E-01 28242   0.778E+00    0.136E+01
DAV:  12    -0.166287732392E+03    0.25645E+00   -0.29798E-01 28664   0.103E+01    0.705E+00
DAV:  13    -0.165990770230E+03    0.29696E+00   -0.31835E-01 26877   0.955E+00    0.898E+00
DAV:  14    -0.166016723317E+03   -0.25953E-01   -0.44043E-02 26245   0.209E+00    0.119E+01
DAV:  15    -0.165959699342E+03    0.57024E-01   -0.14519E-02 26912   0.172E+00    0.133E+01
DAV:  16    -0.165936686027E+03    0.23013E-01   -0.99441E-02 26336   0.691E+00    0.131E+01
DAV:  17    -0.165951535760E+03   -0.14850E-01   -0.32270E-02 25560   0.129E+00    0.131E+01
DAV:  18    -0.165969140701E+03   -0.17605E-01   -0.33077E-02 25000   0.383E+00    0.114E+01
DAV:  19    -0.165963919171E+03    0.52215E-02   -0.72819E-03 26336   0.121E+00    0.903E+00
DAV:  20    -0.165956107558E+03    0.78116E-02   -0.13788E-02 25469   0.160E+00    0.797E+00
DAV:  21    -0.165958181107E+03   -0.20735E-02   -0.32253E-03 27864   0.589E-01    0.827E+00
DAV:  22    -0.165958215395E+03   -0.34288E-04   -0.25945E-04 27584   0.111E-01    0.837E+00
DAV:  23    -0.165959651292E+03   -0.14359E-02   -0.25738E-04 26224   0.387E-01    0.805E+00
DAV:  24    -0.165961939799E+03   -0.22885E-02   -0.51299E-03 24912   0.138E+00    0.707E+00
DAV:  25    -0.165962072941E+03   -0.13314E-03   -0.25658E-03 24490   0.985E-01    0.475E+00
DAV:  26    -0.165961662319E+03    0.41062E-03   -0.11456E-03 25192   0.365E-01    0.458E+00
DAV:  27    -0.165962012680E+03   -0.35036E-03   -0.13199E-04 26306   0.138E-01    0.436E+00
DAV:  28    -0.165962123589E+03   -0.11091E-03   -0.21518E-04 24560   0.126E-01    0.348E+00
DAV:  29    -0.165962795325E+03   -0.67174E-03   -0.59228E-04 24754   0.223E-01    0.170E+00
DAV:  30    -0.165962909678E+03   -0.11435E-03   -0.28168E-04 24792   0.209E-01    0.344E-01
DAV:  31    -0.165962753183E+03    0.15649E-03   -0.37030E-04 25832   0.275E-01    0.857E-01
DAV:  32    -0.165962760887E+03   -0.77030E-05   -0.67201E-05 26720   0.509E-02    0.864E-01
DAV:  33    -0.165962705929E+03    0.54958E-04   -0.10158E-04 25104   0.141E-01    0.527E-01
DAV:  34    -0.165962715462E+03   -0.95335E-05   -0.21163E-05 21623   0.363E-02    0.266E-01
DAV:  35    -0.165962706689E+03    0.87727E-05   -0.10888E-05 15981   0.464E-02    0.152E-01
DAV:  36    -0.165962703989E+03    0.27004E-05   -0.16001E-05 18333   0.503E-02    0.509E-02
DAV:  37    -0.165962704582E+03   -0.59276E-06   -0.34818E-06 10269   0.188E-02
   1 F= -.16596270E+03 E0= -.16595274E+03  d E =-.199312E-01  mag=    10.0133
  in kB      48.48192    48.44517    48.63785    -0.00000     0.00000     0.00000
  external pressure =       48.52 kB  Pullay stress =        0.00 kB

Au at 5 GPa, as DFT relaxed it:
Fm-3m; a 4.064, b 4.064, c 4.064, α 90.0, β 90.0, γ 90.0
Au 4b 0.500 0.000 0.000
Au has 12 neighbours at 2.87 Å.

VASP's OSZICAR for Au at 5 GPa, and the stress from its OUTCAR, to which the script adds a correction for the finite basis (the Pulay stress):
       N       E                     dE             d eps       ncg     rms          rms(c)
DAV:   1    -0.494329530131E+02   -0.49433E+02   -0.59510E-01  8040   0.126E+01    0.528E+00
DAV:   2    -0.494201887517E+02    0.12764E-01   -0.84858E-03  7920   0.176E+00    0.349E+00
DAV:   3    -0.494195471385E+02    0.64161E-03   -0.33742E-03  7928   0.841E-01    0.624E-01
DAV:   4    -0.494194253733E+02    0.12177E-03   -0.28047E-04  7360   0.450E-01    0.304E-02
DAV:   5    -0.494194350059E+02   -0.96326E-05   -0.14398E-05  6760   0.379E-02    0.184E-02
DAV:   6    -0.494194371947E+02   -0.21888E-05   -0.35149E-07  6296   0.139E-02    0.121E-03
DAV:   7    -0.494194372641E+02   -0.69440E-07   -0.77744E-08  3808   0.277E-03
   1 F= -.49419437E+02 E0= -.49418959E+02  d E =-.955955E-03
  in kB      51.37842    51.37842    51.37842     0.00000     0.00000     0.00000
  external pressure =       51.38 kB  Pullay stress =        0.00 kB
